# Local structure and the atoms' vibrations: Fr5Hg, polymorph S555

Fr5Hg is treated as an alloy, with no charges.

Local structure and the atoms' vibrations of polymorph S555: near contacts, from PET-MAD's harmonic phonons
| Pair | Contacts in the primitive cell | Mean length (Å) | Static variance (Å²) | Thermal σ² at 20 K (Å²) | At 300 K | Range of lengths (Å) | Range of σ² at 300 K |
| --- | --- | --- | --- | --- | --- | --- | --- |
| Hg–Hg | 1 | 2.885 | 0.0000 | 0.0020 | 0.0104 | 2.885 to 2.885 | 0.0104 to 0.0104 |
| Fr–Hg | 12 | 3.916 | 0.0091 | 0.0053 | 0.0547 | 3.775 to 4.055 | 0.0370 to 0.0748 |

The atoms' vibrations in S555, where β is the reduced partition function ratio for a nominal isotope one unit heavier than the element's mean mass
| Element | Kinetic energy at 300 K (meV) | Mean force constant (N/m) | 1000 ln β per mass unit at 300 K | At 600 K |
| --- | --- | --- | --- | --- |
| Hg | 38.93 | 24 | 0.03 | 0.01 |
| Fr | 38.92 | 25 | 0.02 | 0.01 |

Limits and warnings
The motion is harmonic, so the peaks are symmetric. These values have no error bar of their own. In a shaken cell the potential's harmonic forces are 0.86 times r²SCAN+rVV10's, and σ² goes as the inverse square root of that ratio when cold and as its inverse when hot.
For these phonons DFT's structure of S555 was relaxed afresh in PET-MAD, which changed it by 15.4% in volume and up to 0.57 Å in an atom's place. The phonons are those of the result, which can differ from the search's structure too.
With the force constants interpolated between the supercell's own wave vectors, S555 has imaginary modes down to 0.24i THz, which are left out of any sum that meets them. At q = (−2/19, 1/19, −5/19) in the primitive cell's reciprocal axes, interpolation gives 0.24i THz, and a supercell that holds that wave vector gives 0.22 THz. So that mode is an artefact of the interpolation.
In S555 64% of the rms force at 100 K isn't harmonic, so its values at that temperature and above are rough.
No neutron scattering length is tabulated for Fr in pymatgen, so no G(r) is given for neutrons.

Potential
The potential here is PET-MAD (pet-mad-s v1.6.0), an open one that learned r²SCAN and covers these elements. It has no spin–orbit coupling, and no bar covers that. Fr is given a mass of 223.02, and the heat and damage of radioactive decay are left out.

Wall time and hardware
The phonons and the pair distributions, in PET-MAD, for S555 (12 atoms in the cell): 146 s on 60 CPU cores, of which the potential used 32.
